# Charges and bonding: In2Ni3Si3, polymorph S99

Calculated with VASP (r²SCAN+rVV10 and r²SCAN).

The nominal charges in In2Ni3Si3 are In +3, Ni +2 and Si -4.

Charges and bonding of In2Ni3Si3 in polymorph S99
Structure: S99 (P1), 32 atoms
Method: Bader basins of the density in r²SCAN with rVV10, by critic2

Bader charges (e) and basin volumes (Å³), as each element's mean (± is the change with lighter settings, and at least 0.01)
In: +0.19 ± 0.01, nominal charge +3, volume 23.9, sites from +0.09 to +0.33
Si: +0.40 ± 0.04, nominal charge -4, volume 13.1, sites from +0.11 to +0.58
Ni: -0.53 ± 0.03, nominal charge +2, volume 12.1, sites from -0.60 to -0.36
Nominal charges are assumed with the formula, for every polymorph alike, and need not be this structure's oxidation states

Hirshfeld charges (e), as each element's mean
In +0.08, Si +0.05, Ni -0.11

Least density on the line between neighbours (e/Å³), as a mean, with their mean distance and the ELF there
Si–Ni: 0.44 at 2.37 Å, ELF 0.55
Si–Si: 0.37 at 2.59 Å, ELF 0.69
Ni–Ni: 0.35 at 2.48 Å, ELF 0.25
In–Ni: 0.24 at 2.80 Å, ELF 0.26
In–Si: 0.23 at 2.95 Å, ELF 0.43
In–In: 0.18 at 3.13 Å, ELF 0.37
Only the outer shell of Si counts in this ELF, which raises it beside that element even where a bond is ionic. A high value there doesn't show covalent bonding.

Range of the smooth density's electrostatic energy at the nuclei, among each element's sites (eV; not core levels: no exchange, correlation or one-centre terms)
In 0.09, Si 0.20, Ni 0.33

Wall time and hardware
Rough PBE steps, only to start the orbitals (for the charges), in VASP at 600 eV, 32 atoms of S99 (P1), 64 k-points, 216 bands: 3303 s on 16 CPU cores (Intel(R) Xeon(R) Processor)
r²SCAN+rVV10, self-consistent (for the charges), in VASP at 600 eV, 32 atoms of S99 (P1), 64 k-points, 216 bands: 6943 s on 16 CPU cores (Intel(R) Xeon(R) Processor)
r²SCAN+rVV10, ELF of converged orbitals (for the charges), in VASP at 600 eV, 32 atoms of S99 (P1), 64 k-points, 216 bands: 30 s on 16 CPU cores (Intel(R) Xeon(R) Processor)
Rough PBE steps, only to start the orbitals (for the charges' error bars), in VASP at 500 eV, 32 atoms of S99 (P1), 16 k-points, 213 bands: 553 s on 16 CPU cores (AMD EPYC)
r²SCAN, self-consistent (for the charges' error bars), in VASP at 500 eV, 32 atoms of S99 (P1), 16 k-points, 213 bands: 1590 s on 16 CPU cores (AMD EPYC)
Bader basins in critic2, 32 atoms of S99 (P1), grid 64×80×480: 5.7 s with 16 CPU threads (Intel(R) Xeon(R) Processor)
Hirshfeld charges in critic2, 32 atoms of S99 (P1), grid 64×80×480: 23.5 s with 16 CPU threads (Intel(R) Xeon(R) Processor)
